# Thermal expansion and heat capacity: NaZn6Cu6Ag5I24, polymorph S908

The nominal charges in NaZn6Cu6Ag5I24 are Na +1, Zn +2, Cu +1, Ag +1 and I -1.

Thermal expansion and heat capacity of polymorph S908, from harmonic phonons in the learned potential
| At 300 K | Value | Error bar | The bar covers |
| --- | --- | --- | --- |
| Volume expansion, first order (10⁻⁶/K) | 59.8 | ±10.6 | supercell, mesh and strain; the two theories; the potential against DFT |
| Volume expansion, quasi-harmonic over volume (10⁻⁶/K) | 70.3 | ±10.8 | the two theories; the fit's range; the potential against DFT |
| Grüneisen parameter, αBV/Cv | 1.02 | ±0.18 | supercell, mesh and strain; the two theories; the potential against DFT |
| Cp (J/(K mol of atoms)) | 24.84 | ±0.16 | supercell, mesh and strain; the expansion's bar |
| Vibrational entropy (J/(K mol of atoms)) | 49.50 | ±0.37 | supercell, mesh and strain; the potential against DFT |
| Static bulk modulus (GPa) | 21.2 | ±0.6 | supercell, mesh and strain; the potential against DFT |
| Bulk modulus, quasi-harmonic over volume (GPa) | 18.4 | ±0.7 | the fit's range; the potential against DFT |
| Cp (J/(g K)) | 0.238 | ±0.002 | supercell, mesh and strain; the expansion's bar |
| Debye temperature of the hot limit, from the mean square frequency (K) | 204 | not calculated | nothing |

Linear expansion of S908 at 300 K, to first order (10⁻⁶/K)
| Run | Along a | Along b | Along c | Least principal value | Middle | Greatest |
| --- | --- | --- | --- | --- | --- | --- |
| Main | 22.3 | 23.5 | 15.6 | 6.5 | 22.2 | 31.0 |
| Repeated with other settings | 22.5 | 23.8 | 15.4 | 6.1 | 22.4 | 31.3 |

Against temperature
| T (K) | Volume expansion, first order (10⁻⁶/K) | Volume expansion, quasi-harmonic over volume (10⁻⁶/K) | Cp, first order (J/(g K)) | Bulk modulus, quasi-harmonic over volume (GPa) |
| --- | --- | --- | --- | --- |
| 100 | 50.3 | 54.3 | 0.200 | 20.2 |
| 200 | 58.1 | 65.2 | 0.230 | 19.3 |
| 300 | 59.8 | 70.3 | 0.238 | 18.4 |
| 400 | 60.4 | 74.8 | 0.242 | 17.5 |
| 600 | 60.9 | none | 0.247 | none |
| 900 | 61.1 | none | 0.252 | none |

Sources of the error bar on the first-order volume expansion of S908, added in quadrature
| Source | Arithmetic | Change (10⁻⁶/K) |
| --- | --- | --- |
| supercell, mesh and strain | 59.84 − 59.80 | 0.04 |
| the two theories | 70.32 − 59.80 | 10.52 |
| the potential against DFT | 59.80 × (1.03²/1.04 − 1) | 1.20 |

Limits and warnings
No bar covers anharmonicity beyond the quasi-harmonic level or the functional's error. The test against DFT enters only as overall ratios of the forces in a fixed cell, and strains nothing, so the potential's error can be far over these bars, most of all in the bulk modulus.
In S908 52% of the rms force at 600 K isn't harmonic, so its values at that temperature and above are rough.
For Cu in S908 54% of the rms force isn't harmonic at 300 K, so that element's motion is rough from there.
No separate long-range electric term is added to the phonons, so the splitting of longitudinal from transverse optical modes is missing at Γ and rough near it.
Values above room temperature assume that the phase survives.

Wall time and hardware
The relaxation and the phonons at rest, under strain and at each volume, with their tests, in the learned potential, for S908 (42 atoms in the cell): 22 s on one H100 and 20 CPU cores, both shared with up to five other calculations.


The route over volume fits a parabola to the phonons' free energy and entropy. On the same volumes, other polynomials give:
| T (K) | Fit | Volume expansion (10⁻⁶/K) | Bulk modulus (GPa) |
| --- | --- | --- | --- |
| 300 | Parabola, as above | 70.3 | 18.4 |
| 300 | Cubic | 75.3 | 17.3 |
| 300 | Quartic | 76.4 | 16.9 |
| 400 | Parabola, as above | 74.8 | 17.5 |
| 400 | Cubic | 88.1 | 15.3 |
| 400 | Quartic | 101.1 | 13.5 |
So these quasi-harmonic values hang on the fit's order, which no bar covers. The higher orders also follow the noise more, so they
  don't replace the parabola's.